# A search for the whole electrode reaction for S12: CaTi2V4O15

Its self-consistent runs, the preliminary ones and those for corrections included. Energies and band edges depend on the cutoff and k-points, and different programs and functionals share no zero
| Program | Functional | Cutoff (eV) | Cell | Å³/atom | k-points | Energy (eV) | Pressure (GPa) | Largest force (eV/Å) |
| --- | --- | --- | --- | --- | --- | --- | --- | --- |
| VASP | r2scan+rvv10 (spin) | 500 | Ti4O8 | 10.222 | 16 | −146.40333 |  | 0.0331 |
| VASP | r2scan+rvv10 | 600 | Ti4O8 | 10.145 | 12 | −146.45188 | 0.024 | 0.0082 |
| VASP | r2scan+rvv10 | 600 | Ti4O8 | 10.145 | 39 | −146.45347 | 0.033 | 0.0082 |
| VASP | r2scan+rvv10 (spin) | 500 | V4O10 | 18.057 | 10 | −154.86700 |  | 1.0012 |
| VASP | r2scan+rvv10 | 600 | V4O10 | 12.313 | 6 | −155.91010 | −0.083 | 0.0280 |
| VASP | r2scan+rvv10 | 600 | V4O10 | 12.325 | 8 | −155.91147 | −0.019 | 0.0068 |
| VASP | r2scan+rvv10 | 600 | V4O10 | 12.325 | 33 | −155.91144 | 0.027 | 0.0085 |
| VASP | r2scan+rvv10 (spin) | 500 | Ca1V2O6 | 14.089 | 15 | −103.47917 |  | 0.5809 |
| VASP | r2scan+rvv10 | 600 | Ca1V2O6 | 13.457 | 12 | −103.55639 | −0.012 | 0.0044 |
| VASP | r2scan+rvv10 | 600 | Ca1V2O6 | 13.457 | 57 | −103.55599 | −0.039 | 0.0030 |
| VASP | r2scan+rvv10 (spin) | 500 | Ca4V4O14 | 13.231 | 14 | −257.90522 |  | 0.5147 |
| VASP | r2scan+rvv10 | 600 | Ca4V4O14 | 12.869 | 10 | −258.07545 | −0.146 | 0.0177 |
| VASP | r2scan+rvv10 | 600 | Ca4V4O14 | 12.869 | 42 | −258.07535 | −0.045 | 0.0197 |
| VASP | r2scan+rvv10 (spin) | 500 | Ti4V8O28 | 15.810 | 4 | −457.86078 |  | 0.3765 |
| VASP | r2scan+rvv10 | 600 | Ti4V8O28 | 15.529 | 4 | −458.15090 | 0.030 | 0.0053 |
| VASP | r2scan+rvv10 | 600 | Ti4V8O28 | 15.529 | 6 | −458.16133 | −0.124 | 0.0051 |
| VASP | r2scan+rvv10 (spin) | 500 | Ti2O4 | 10.403 | 15 | −73.14892 |  | 0.0108 |
| VASP | r2scan+rvv10 | 600 | Ti2O4 | 10.331 | 12 | −73.17050 | 0.100 | 0.0048 |
| VASP | r2scan+rvv10 | 600 | Ti2O4 | 10.331 | 42 | −73.17343 | 0.074 | 0.0068 |
| VASP | r2scan+rvv10 (spin) | 500 | Ca4Ti4O12 | 11.131 | 10 | −245.94890 |  | 0.0457 |
| VASP | r2scan+rvv10 | 600 | Ca4Ti4O12 | 11.049 | 8 | −245.98995 | 0.012 | 0.0040 |
| VASP | r2scan+rvv10 | 600 | Ca4Ti4O12 | 11.049 | 26 | −246.01583 | −0.009 | 0.0081 |
| VASP | r2scan+rvv10 (spin) | 500 | Li8Ti4O12 | 8.802 | 12 | −231.40800 |  | 0.0521 |
| VASP | r2scan+rvv10 | 600 | Li8Ti4O12 | 8.689 | 8 | −231.49419 | 0.056 | 0.0271 |
| VASP | r2scan+rvv10 | 600 | Li8Ti4O12 | 8.689 | 34 | −231.49455 | 0.053 | 0.0268 |
| VASP | r2scan+rvv10 (spin) | 500 | Li1V1O2 | 8.913 | 28 | −41.71322 |  | 0.2477 |
| VASP | r2scan+rvv10 (spin) | 600 | Li1V1O2 | 8.802 | 28 | −41.74274 | 0.020 | 0.0007 |
| VASP | r2scan+rvv10 (spin) | 600 | Li1V1O2 | 8.802 | 72 | −41.74275 | −0.005 | 0.0007 |
| VASP | r2scan+rvv10 | 500 | Li1V1O2 | 8.802 | 35 | −41.13029 |  | 0.3333 |
| VASP | r2scan+rvv10 (spin) | 500 | Li1V1O2 | 8.802 | 35 | −41.72942 |  | 0.0197 |
| VASP | r2scan+rvv10 (spin) | 500 | Li2V2O4 | 8.802 | 46 | −83.57206 |  | 0.3817 |
| VASP | r2scan+rvv10 (spin) | 500 | Li2V2O4 | 8.802 | 20 | −83.46195 |  | 0.0181 |
| VASP | r2scan+rvv10 (spin) | 500 | Li2V2O4 | 8.802 | 42 | −83.57119 |  | 0.3800 |
| VASP | r2scan+rvv10 (spin) | 500 | Li4V4O8 | 8.802 | 21 | −167.14339 |  | 0.3811 |
| VASP | r2scan+rvv10 (spin) | 600 | Li2V2O4 | 8.705 | 25 | −83.64661 | −0.324 | 0.0222 |
| VASP | r2scan+rvv10 (spin) | 500 | Li6V2O8 | 10.429 | 12 | −143.33519 |  | 0.3984 |
| VASP | r2scan+rvv10 | 600 | Li6V2O8 | 10.380 | 10 | −143.42132 | −0.054 | 0.0225 |
| VASP | r2scan+rvv10 | 600 | Li6V2O8 | 10.380 | 30 | −143.42127 | −0.155 | 0.0227 |
